# A set of vacancies for S6: Tl4Bi3Sb13

Its self-consistent runs, the preliminary ones and those for corrections included. Energies and band edges depend on the cutoff and k-points, and different programs and functionals share no zero
| Program | Functional | Cutoff (eV) | Cell | Å³/atom | k-points | Energy (eV) | Pressure (GPa) | Largest force (eV/Å) |
| --- | --- | --- | --- | --- | --- | --- | --- | --- |
| Our DFT code | r2scan+rvv10 | 500 | Tl8Bi6Sb26 | 31.241 | 6 | −335015.00759 | −0.282 | 0.0853 |
| Our DFT code | r2scan+rvv10 | 500 | Tl8Bi6Sb26 | 31.024 | 19 | −335014.86592 | −0.001 | 0.0024 |
| Our DFT code | r2scan+rvv10 | 500 | Tl8Bi6Sb26 | 30.995 | 38 | −335014.88072 | −0.002 | 0.0055 |
| Our DFT code | r2scan+rvv10 | 500 | Tl15Bi12Sb52 | 31.388 | 6 | −658574.26099 | −0.227 | 0.0141 |
| Our DFT code | r2scan+rvv10 | 500 | Tl15Bi12Sb52 | 31.388 | 6 | −658574.17411 | −0.262 | 0.0170 |
| Our DFT code | r2scan+rvv10 | 500 | Tl15Bi12Sb52 | 31.388 | 6 | −658574.17444 | −0.261 | 0.0077 |
| Our DFT code | r2scan+rvv10 | 500 | Tl8Bi6Sb26 | 30.995 | 68 | −335014.87357 | 0.009 | 0.0123 |
| Our DFT code | r2scan+rvv10 | 500 | Tl8Bi6Sb26 | 30.995 | 26 | −335014.86604 |  |  |
| Our DFT code | r2scan+rvv10 | 500 | Tl8Bi6Sb26 | 30.995 | 10 | −335014.88008 | 0.000 | 0.0313 |
| Our DFT code | r2scan+rvv10 | 500 | Tl15Bi12Sb52 | 31.388 | 36 | −658574.11094 | −0.214 | 0.0851 |
| Our DFT code | r2scan+rvv10 | 500 | Tl15Bi12Sb52 | 31.388 | 36 | −658574.09080 | −0.241 | 0.0644 |
| Our DFT code | r2scan+rvv10 | 500 | Tl15Bi12Sb52 | 31.388 | 36 | −658574.09307 | −0.241 | 0.0610 |
| Our DFT code | r2scan+rvv10 | 500 | Tl16Bi12Sb52 | 30.995 | 6 | −670029.77538 | 0.020 | 0.0095 |
| Our DFT code | r2scan+rvv10 | 500 | Tl16Bi12Sb52 | 30.995 | 36 | −670029.73979 | 0.030 | 0.0369 |
| Our DFT code | r2scan+rvv10 | 500 | Tl16Bi11Sb52 | 31.388 | 6 | −657621.61896 | −0.367 | 0.0081 |
| Our DFT code | r2scan+rvv10 | 500 | Tl16Bi11Sb52 | 31.388 | 36 | −657621.50852 | −0.359 | 0.0677 |
| Our DFT code | r2scan+rvv10 | 500 | Tl16Bi12Sb52 | 30.995 | 6 | −670029.77444 | 0.022 | 0.0091 |
| Our DFT code | r2scan+rvv10 | 500 | Tl16Bi12Sb52 | 30.995 | 36 | −670029.74014 | 0.032 | 0.0435 |
| Our DFT code | r2scan+rvv10 | 500 | Tl16Bi12Sb51 | 31.388 | 6 | −663532.01656 | −0.364 | 0.0052 |
| Our DFT code | r2scan+rvv10 | 500 | Tl16Bi12Sb51 | 31.388 | 6 | −663532.02750 | −0.357 | 0.0186 |
| Our DFT code | r2scan+rvv10 | 500 | Tl16Bi12Sb51 | 31.388 | 6 | −663532.06221 | −0.303 | 0.0125 |
| Our DFT code | r2scan+rvv10 | 500 | Tl16Bi12Sb51 | 31.388 | 36 | −663531.93196 | −0.297 | 0.0805 |
| Our DFT code | r2scan+rvv10 | 500 | Tl16Bi12Sb51 | 31.388 | 36 | −663531.87285 | −0.343 | 0.0795 |
